# A search under pressure: Ta4Se3O19

DFT here is VASP in r²SCAN+rVV10.

S1 at 5 GPa, as DFT relaxed it:
P1; a 6.919, b 6.956, c 8.034, α 75.5, β 89.4, γ 63.3
Ta 0.707 0.436 0.137
Ta 0.132 0.897 0.093
Ta 0.923 0.625 0.433
Ta 0.775 0.840 0.808
Se 0.603 0.360 0.538
Se 0.217 0.055 0.656
Se 0.485 0.086 0.156
O 0.243 0.100 0.185
O 0.863 0.150 0.092
O 0.577 0.000 0.987
O 0.488 0.969 0.660
O 0.441 0.690 0.141
O 0.151 0.330 0.553
O 0.178 0.073 0.859
O 0.754 0.153 0.719
O 0.924 0.747 0.628
O 0.020 0.771 0.964
O 0.648 0.922 0.335
O 0.292 0.444 0.812
O 0.752 0.243 0.390
O 0.445 0.342 0.136
O 0.696 0.545 0.551
O 0.374 0.568 0.787
O 0.747 0.580 0.913
O 0.104 0.742 0.320
O 0.883 0.529 0.240
Ta has 6 O at 1.85–2.18 Å; Se has 3 or 4 O at 1.62–1.72 Å; O–O contacts of 1.21 Å.

VASP's OSZICAR for S1 at 5 GPa, and the stress from its OUTCAR, to which the script adds a correction for the finite basis (the Pulay stress):
       N       E                     dE             d eps       ncg     rms          rms(c)
DAV:   1     0.241312047857E+04    0.24131E+04   -0.10860E+05 12792   0.174E+03
DAV:   2    -0.183423297459E+03   -0.25965E+04   -0.24156E+04 19826   0.894E+02
DAV:   3    -0.494097440297E+03   -0.31067E+03   -0.30511E+03 18944   0.282E+02
DAV:   4    -0.509140246265E+03   -0.15043E+02   -0.14931E+02 19808   0.643E+01
DAV:   5    -0.509593548577E+03   -0.45330E+00   -0.45208E+00 20064   0.113E+01
DAV:   6    -0.509610023099E+03   -0.16475E-01   -0.16453E-01 19720   0.228E+00    0.624E+01
DAV:   7    -0.415005847353E+03    0.94604E+02   -0.21300E+01 17984   0.219E+01    0.528E+01
DAV:   8    -0.405507235554E+03    0.94986E+01   -0.81750E+01 19296   0.444E+01    0.417E+01
DAV:   9    -0.418468581893E+03   -0.12961E+02   -0.78344E+01 19136   0.519E+01    0.241E+01
DAV:  10    -0.404734614070E+03    0.13734E+02   -0.34386E+01 19200   0.347E+01    0.835E+00
DAV:  11    -0.405210501369E+03   -0.47589E+00   -0.37484E+00 18488   0.870E+00    0.488E+00
DAV:  12    -0.405270943387E+03   -0.60442E-01   -0.49508E-01 21832   0.384E+00    0.531E+00
DAV:  13    -0.405303568678E+03   -0.32625E-01   -0.56210E-02 19136   0.123E+00    0.526E+00
DAV:  14    -0.405270918505E+03    0.32650E-01   -0.25010E-02 18776   0.126E+00    0.321E+00
DAV:  15    -0.405243403324E+03    0.27515E-01   -0.35924E-02 18944   0.114E+00    0.118E+00
DAV:  16    -0.405236544469E+03    0.68589E-02   -0.11418E-02 19768   0.631E-01    0.165E+00
DAV:  17    -0.405234009655E+03    0.25348E-02   -0.34623E-03 19944   0.343E-01    0.105E+00
DAV:  18    -0.405233399434E+03    0.61022E-03   -0.75060E-04 19912   0.160E-01    0.346E-01
DAV:  19    -0.405232863145E+03    0.53629E-03   -0.87585E-04 19144   0.186E-01    0.149E-01
DAV:  20    -0.405232807983E+03    0.55163E-04   -0.11331E-04 17904   0.592E-02    0.126E-01
DAV:  21    -0.405232769698E+03    0.38284E-04   -0.12566E-04 18608   0.692E-02    0.753E-02
DAV:  22    -0.405232771809E+03   -0.21108E-05   -0.10017E-05  8928   0.217E-02
   1 F= -.40523277E+03 E0= -.40523277E+03  d E =-.439585E-11  mag=     2.0000
  in kB      47.82054    48.07903    47.72324    -0.04417     0.16320    -0.11692
  external pressure =       47.87 kB  Pullay stress =        0.00 kB

S77 at 5 GPa, as DFT relaxed it:
P1; a 6.743, b 7.017, c 7.346, α 87.9, β 80.7, γ 68.1
Ta 0.846 0.098 0.626
Ta 0.549 0.964 0.031
Ta 0.278 0.690 0.335
Ta 0.299 0.279 0.684
Se 0.054 0.630 0.050
Se 0.620 0.623 0.674
Se 0.755 0.288 0.186
O 0.567 0.088 0.581
O 0.541 0.497 0.161
O 0.608 0.394 0.738
O 0.304 0.465 0.497
O 0.474 0.729 0.510
O 0.657 0.100 0.204
O 0.363 0.193 0.932
O 0.378 0.910 0.233
O 0.149 0.484 0.222
O 0.155 0.562 0.833
O 0.864 0.604 0.619
O 0.093 0.173 0.652
O 0.823 0.296 0.390
O 0.022 0.872 0.473
O 0.792 0.689 0.087
O 0.123 0.822 0.101
O 0.488 0.781 0.855
O 0.806 0.978 0.848
O 0.944 0.265 0.018
Ta has 5 to 7 O at 1.84–2.19 Å; Se has 4 O at 1.59–1.69 Å.

VASP's OSZICAR for S77 at 5 GPa, and the stress from its OUTCAR, to which the script adds a correction for the finite basis (the Pulay stress):
       N       E                     dE             d eps       ncg     rms          rms(c)
DAV:   1    -0.404380599448E+03   -0.40438E+03   -0.57938E+00  8784   0.156E+01    0.793E+01
DAV:   2    -0.404296044576E+03    0.84555E-01   -0.38486E-01  9848   0.400E+00    0.491E+01
DAV:   3    -0.404305989275E+03   -0.99447E-02   -0.96427E-02 10144   0.270E+00    0.219E+00
DAV:   4    -0.404298873407E+03    0.71159E-02   -0.18731E-02 10016   0.142E+00    0.535E-01
DAV:   5    -0.404299248946E+03   -0.37554E-03   -0.87247E-03 10000   0.438E-01    0.307E-01
DAV:   6    -0.404299122533E+03    0.12641E-03   -0.17366E-03  9536   0.374E-01    0.134E-01
DAV:   7    -0.404299063957E+03    0.58576E-04   -0.21704E-04  9304   0.130E-01    0.760E-02
DAV:   8    -0.404299057908E+03    0.60484E-05   -0.61553E-05  8368   0.414E-02
   1 F= -.40429906E+03 E0= -.40429906E+03  d E =-.431302E-43
  in kB      47.90110    48.16954    48.37245     0.18088    -0.15333    -0.06375
  external pressure =       48.15 kB  Pullay stress =        0.00 kB

S9 at 5 GPa, as DFT relaxed it:
P1; a 6.779, b 6.971, c 8.105, α 93.8, β 103.6, γ 116.4
Ta 0.375 0.178 0.839
Ta 0.854 0.002 0.901
Ta 0.624 0.534 0.542
Ta 0.835 0.586 0.172
Se 0.387 0.959 0.464
Se 0.072 0.255 0.336
Se 0.108 0.628 0.850
O 0.340 0.632 0.837
O 0.093 0.194 0.813
O 0.986 0.500 0.992
O 0.895 0.366 0.294
O 0.626 0.081 0.874
O 0.321 0.503 0.417
O 0.083 0.194 0.135
O 0.159 0.828 0.283
O 0.755 0.659 0.364
O 0.784 0.769 0.027
O 0.914 0.513 0.655
O 0.458 0.750 0.173
O 0.240 0.962 0.606
O 0.152 0.884 0.909
O 0.484 0.216 0.418
O 0.576 0.945 0.193
O 0.535 0.346 0.065
O 0.722 0.804 0.679
O 0.514 0.394 0.725
Ta has 5 or 6 O at 1.83–2.16 Å, not counting any longer bonds; Se has 3 or 4 O at 1.59–1.74 Å; O–O contacts of 1.21 Å.

VASP's OSZICAR for S9 at 5 GPa, and the stress from its OUTCAR, to which the script adds a correction for the finite basis (the Pulay stress):
       N       E                     dE             d eps       ncg     rms          rms(c)
DAV:   1     0.241209767472E+04    0.24121E+04   -0.10884E+05 12792   0.174E+03
DAV:   2    -0.185320537893E+03   -0.25974E+04   -0.24164E+04 19856   0.896E+02
DAV:   3    -0.494035656626E+03   -0.30872E+03   -0.30311E+03 19080   0.281E+02
DAV:   4    -0.508592841412E+03   -0.14557E+02   -0.14451E+02 19584   0.632E+01
DAV:   5    -0.509069774395E+03   -0.47693E+00   -0.47554E+00 20112   0.116E+01
DAV:   6    -0.509086513116E+03   -0.16739E-01   -0.16712E-01 19544   0.230E+00    0.626E+01
DAV:   7    -0.414493091416E+03    0.94593E+02   -0.21274E+01 17976   0.221E+01    0.526E+01
DAV:   8    -0.405277549878E+03    0.92155E+01   -0.81164E+01 19000   0.445E+01    0.426E+01
DAV:   9    -0.418519826105E+03   -0.13242E+02   -0.79884E+01 19136   0.529E+01    0.244E+01
DAV:  10    -0.404408745924E+03    0.14111E+02   -0.33748E+01 19016   0.348E+01    0.812E+00
DAV:  11    -0.404879068561E+03   -0.47032E+00   -0.38750E+00 18392   0.883E+00    0.500E+00
DAV:  12    -0.404963661424E+03   -0.84593E-01   -0.71099E-01 21200   0.467E+00    0.491E+00
DAV:  13    -0.404948043059E+03    0.15618E-01   -0.52559E-02 18272   0.140E+00    0.491E+00
DAV:  14    -0.404922108291E+03    0.25935E-01   -0.35390E-02 18656   0.138E+00    0.269E+00
DAV:  15    -0.404908930360E+03    0.13178E-01   -0.15299E-02 19376   0.872E-01    0.121E+00
DAV:  16    -0.404898454608E+03    0.10476E-01   -0.20734E-02 19368   0.863E-01    0.171E+00
DAV:  17    -0.404898163437E+03    0.29117E-03   -0.15719E-03 19888   0.197E-01    0.114E+00
DAV:  18    -0.404897128329E+03    0.10351E-02   -0.10272E-03 19760   0.208E-01    0.500E-01
DAV:  19    -0.404896579397E+03    0.54893E-03   -0.90432E-04 19376   0.189E-01    0.229E-01
DAV:  20    -0.404896433131E+03    0.14627E-03   -0.23299E-04 18392   0.932E-02    0.127E-01
DAV:  21    -0.404896410739E+03    0.22391E-04   -0.38415E-05 13240   0.429E-02    0.807E-02
DAV:  22    -0.404896402515E+03    0.82248E-05   -0.20879E-05 10600   0.333E-02    0.490E-02
DAV:  23    -0.404896404682E+03   -0.21674E-05   -0.26824E-05 10944   0.194E-02
   1 F= -.40489640E+03 E0= -.40489640E+03  d E =-.212386E-24  mag=     2.0000
  in kB      48.10282    47.67230    47.92827    -0.15849     0.11723    -0.14616
  external pressure =       47.90 kB  Pullay stress =        0.00 kB

SeO2 at 5 GPa, as DFT relaxed it:
Pmc21; a 4.986, b 4.369, c 6.792, α 90.0, β 90.0, γ 90.0
Se 2b 0.500 0.243 0.509
Se 2a 0.000 0.365 0.891
O 2a 0.000 0.795 0.173
O 4c 0.250 0.646 0.831
O 2b 0.500 0.121 0.955
Se has 3 O at 1.63–1.80 Å.

VASP's OSZICAR for SeO2 at 5 GPa, and the stress from its OUTCAR, to which the script adds a correction for the finite basis (the Pulay stress):
       N       E                     dE             d eps       ncg     rms          rms(c)
DAV:   1    -0.111579543586E+03   -0.11158E+03   -0.26892E+00  4504   0.207E+01    0.217E+00
DAV:   2    -0.111514423453E+03    0.65120E-01   -0.21684E-01  4576   0.467E+00    0.554E-01
DAV:   3    -0.111515341359E+03   -0.91791E-03   -0.23232E-02  3968   0.804E-01    0.293E-01
DAV:   4    -0.111515395383E+03   -0.54024E-04   -0.31749E-03  4976   0.438E-01    0.100E-01
DAV:   5    -0.111515379717E+03    0.15666E-04   -0.40688E-04  4768   0.223E-01    0.270E-02
DAV:   6    -0.111515389927E+03   -0.10210E-04   -0.69792E-05  4664   0.562E-02    0.107E-02
DAV:   7    -0.111515392378E+03   -0.24513E-05   -0.62729E-06  2160   0.271E-02
   1 F= -.11151539E+03 E0= -.11151539E+03  d E =-.943763E-18
  in kB      47.97204    47.80653    47.65360     0.00000     0.00000     0.00000
  external pressure =       47.81 kB  Pullay stress =        0.00 kB

O at 5 GPa, as DFT relaxed it:
R-3m; a 2.916, b 2.916, c 10.127, α 90.0, β 90.0, γ 120.0
O 6c 0.000 0.000 0.060
O–O contacts of 1.21 Å.

VASP's OSZICAR for O at 5 GPa, and the stress from its OUTCAR, to which the script adds a correction for the finite basis (the Pulay stress):
       N       E                     dE             d eps       ncg     rms          rms(c)
DAV:   1     0.986007160571E+02    0.98601E+02   -0.66524E+03 74416   0.805E+02
DAV:   2    -0.971200432253E+01   -0.10831E+03   -0.92443E+02 86839   0.302E+02
DAV:   3    -0.157364308811E+02   -0.60244E+01   -0.59094E+01108672   0.722E+01
DAV:   4    -0.158234564288E+02   -0.87026E-01   -0.86956E-01 96616   0.105E+01
DAV:   5    -0.158253276276E+02   -0.18712E-02   -0.18710E-02106007   0.170E+00
DAV:   6    -0.158253790537E+02   -0.51426E-04   -0.51424E-04 99601   0.279E-01    0.593E+00
DAV:   7    -0.114487506276E+02    0.43766E+01   -0.71966E-01 95985   0.126E+01    0.424E+00
DAV:   8    -0.115431126374E+02   -0.94362E-01   -0.25550E-01114646   0.529E+00    0.212E+00
DAV:   9    -0.115109063995E+02    0.32206E-01   -0.12034E-01110440   0.346E+00    0.102E+00
DAV:  10    -0.115323414993E+02   -0.21435E-01   -0.29476E-02 98852   0.204E+00    0.332E-01
DAV:  11    -0.115330771208E+02   -0.73562E-03   -0.23291E-03103805   0.533E-01    0.127E-01
DAV:  12    -0.115331137308E+02   -0.36610E-04   -0.29924E-04 97184   0.224E-01    0.709E-02
DAV:  13    -0.115332366825E+02   -0.12295E-03   -0.12286E-04 89257   0.114E-01    0.131E-02
DAV:  14    -0.115332390145E+02   -0.23321E-05   -0.69910E-06109955   0.234E-02    0.740E-03
DAV:  15    -0.115332393317E+02   -0.31720E-06   -0.51511E-06104014   0.241E-02
   1 F= -.11533239E+02 E0= -.11533239E+02  d E =-.168184E-17  mag=     2.0001
  in kB      44.98416    44.98416    44.90061    -0.00000    -0.00000    -0.00000
  external pressure =       44.96 kB  Pullay stress =        0.00 kB

Ta2O5 at 5 GPa, as DFT relaxed it:
C2/c; a 11.101, b 4.663, c 5.200, α 90.0, β 98.2, γ 90.0
Ta 8f 0.384 0.768 0.915
O 4e 0.000 0.440 0.250
O 8f 0.284 0.913 0.175
O 8f 0.088 0.103 0.921
Ta has 7 O at 1.93–2.17 Å.

VASP's OSZICAR for Ta2O5 at 5 GPa, and the stress from its OUTCAR, to which the script adds a correction for the finite basis (the Pulay stress):
       N       E                     dE             d eps       ncg     rms          rms(c)
DAV:   1    -0.304035918730E+03   -0.30404E+03   -0.55580E+00 10894   0.180E+01    0.819E+01
DAV:   2    -0.303902108306E+03    0.13381E+00   -0.44479E-01 13004   0.572E+00    0.499E+01
DAV:   3    -0.303908773773E+03   -0.66655E-02   -0.51273E-02 13321   0.233E+00    0.429E+00
DAV:   4    -0.303905731467E+03    0.30423E-02   -0.89808E-03 13996   0.768E-01    0.756E-01
DAV:   5    -0.303905793777E+03   -0.62310E-04   -0.65690E-04 13030   0.213E-01    0.648E-01
DAV:   6    -0.303905771028E+03    0.22749E-04   -0.50661E-05 12708   0.590E-02    0.404E-02
DAV:   7    -0.303905772341E+03   -0.13129E-05   -0.28640E-06  7283   0.194E-02
   1 F= -.30390577E+03 E0= -.30390577E+03  d E =-.922115E-58
  in kB      48.61236    47.03117    46.38071    -0.00000    -0.00000    -0.36103
  external pressure =       47.34 kB  Pullay stress =        0.00 kB
